# Excerpts of the magnetic runs: YbVPSe2NO13 (part 1 of 2)

The nominal charges in YbVPSe2NO13 are Yb +3, V +5, P +5, Se +4, N +5 and O -2.

Starting structure, polymorph F1 (state F1-1), from a relaxation in r²SCAN+rVV10 that was later run again
atoms  volume (Å³ an atom)
19     13.590

Our DFT code, linear response in r²SCAN+U, polymorph F1, in a first state, with U in = Yb 4.0 eV, cell repeated 2×1×1
Crystal: 38 atoms, lattice volume = 516.420 Å³
Yb (atom 18 and its equivalents): n₀ = 12.9882, χ₀ = -0.0150 eV⁻¹, χ = -0.0149 eV⁻¹, U = 0.509 eV

Mean energy of the shell's filled levels (eV), polymorph F1, and the U at which r²SCAN+U meets HSE06: U in + (HSE06 − at U in) / (at U in + 1 − at U in)
element  measured from                      HSE06   at U in  at U in + 1  U (eV)
Yb       the mean of the filled O p levels  -0.333  -0.423   -0.992       3.84

Our DFT code, linear response in r²SCAN+U, polymorph F1, in the lowest state of the search below, with U in = Yb 3.84 eV, cell repeated 2×1×1
Crystal: 38 atoms, lattice volume = 516.420 Å³
Yb (atom 18 and its equivalents): n₀ = 12.9890, χ₀ = -0.0157 eV⁻¹, χ = -0.0156 eV⁻¹, U = 0.542 eV

Mean energy of the shell's filled levels (eV), polymorph F1, and the U at which r²SCAN+U meets HSE06: U in + (HSE06 − at U in) / (at U in + 1 − at U in)
element  measured from                      HSE06   at U in  at U in + 1  U (eV)
Yb       the mean of the filled O p levels  -0.333  -0.335   -0.902       3.84

U by element, polymorph F1. The U used comes from the state before the last search, as the mean over that element's sites, and the last column is how far it moves when recalculated in that search's lowest state
element  U used (eV)  from              change (eV)
Yb       3.84         matched to HSE06  0.0

Occupation-matrix control in r²SCAN+U, polymorph F1, Yb with 13 electrons: 11 of 11 starts converged (its two orbital bases give 11 distinct high-spin fillings), and the lowest 10 are listed.
  
start                                                                                     above lowest (eV an ion)  gap (eV)  moments (μB)
↑ x3 y3 z3 x(y2-z2) y(z2-x2) z(x2-y2) xyz, ↓ x3 y3 x(y2-z2) y(z2-x2) z(x2-y2) xyz         0.0000                    2.53      Yb +0.98
↑ z3 xz2 yz2 z(x2-y2) xyz x(x2-3y2) y(3x2-y2), ↓ z3 xz2 z(x2-y2) xyz x(x2-3y2) y(3x2-y2)  0.0667                    2.46      Yb +0.99
↑ x3 y3 z3 x(y2-z2) y(z2-x2) z(x2-y2) xyz, ↓ x3 y3 z3 x(y2-z2) z(x2-y2) xyz               0.0672                    2.46      Yb +0.99
↑ x3 y3 z3 x(y2-z2) y(z2-x2) z(x2-y2) xyz, ↓ x3 y3 z3 x(y2-z2) y(z2-x2) xyz               0.0696                    2.47      Yb +0.99
↑ z3 xz2 yz2 z(x2-y2) xyz x(x2-3y2) y(3x2-y2), ↓ z3 yz2 z(x2-y2) xyz x(x2-3y2) y(3x2-y2)  0.0767                    2.47      Yb +0.99
↑ x3 y3 z3 x(y2-z2) y(z2-x2) z(x2-y2) xyz, ↓ x3 y3 z3 y(z2-x2) z(x2-y2) xyz               0.0778                    2.47      Yb +0.99
↑ x3 y3 z3 x(y2-z2) y(z2-x2) z(x2-y2) xyz, ↓ x3 y3 z3 x(y2-z2) y(z2-x2) z(x2-y2)          0.1077                    2.43      Yb +1.00
↑ x3 y3 z3 x(y2-z2) y(z2-x2) z(x2-y2) xyz, ↓ y3 z3 x(y2-z2) y(z2-x2) z(x2-y2) xyz         0.1348                    2.31      Yb +0.98
↑ x3 y3 z3 x(y2-z2) y(z2-x2) z(x2-y2) xyz, ↓ x3 z3 x(y2-z2) y(z2-x2) z(x2-y2) xyz         0.1463                    2.31      Yb +0.99
↑ z3 xz2 yz2 z(x2-y2) xyz x(x2-3y2) y(3x2-y2), ↓ z3 xz2 yz2 z(x2-y2) xyz y(3x2-y2)        0.2748                    1.98      Yb +0.98

Our DFT code, U-ramping in r²SCAN+U, polymorph F1 (some columns)
ramp step   1: up U = 0.0000 eV  F+E_penalty+E_count = -36212.29538752 eV  (n_scf = 83, accepted)
ramp step   2: up U = 0.2500 eV  F+E_penalty+E_count = -36212.28230153 eV  (n_scf = 19, accepted)
ramp step   3: up U = 0.5000 eV  F+E_penalty+E_count = -36212.26972099 eV  (n_scf = 20, accepted)
ramp step   4: up U = 1.0000 eV  F+E_penalty+E_count = -36212.24596942 eV  (n_scf = 22, accepted)
ramp step   5: up U = 1.5000 eV  F+E_penalty+E_count = -36212.22392105 eV  (n_scf = 23, accepted)
ramp step   6: up U = 2.2500 eV  F+E_penalty+E_count = -36212.19359910 eV  (n_scf = 26, accepted)
ramp step   7: up U = 3.0000 eV  F+E_penalty+E_count = -36212.16603199 eV  (n_scf = 25, accepted)
ramp step   8: up U = 3.7500 eV  F+E_penalty+E_count = -36212.14070251 eV  (n_scf = 26, accepted)
ramp step   9: up U = 3.8400 eV  F+E_penalty+E_count = -36212.13779274 eV  (n_scf = 11, accepted)

The routes to the ground state at that U, polymorph F1. Each is named for its start, which the run is free to leave. The fillings tried have the nominal charge's count of electrons, or one within an electron of it. Where none of them beat the state that the search began with, an element's lowest filling is that state's
route                          E (eV)        gap (eV)  moments (μB)
lowest of all                  -36212.13779  2.532     Yb +0.98
each element's lowest filling  -36212.13779  2.533     Yb +0.98
Our code's search              -36212.13779  2.532     Yb +0.98
U-ramping                      -36212.13779  2.532     Yb +0.98

Unlike fillings after relaxation of the cell and atoms in r²SCAN+U+D4, polymorph F1. The spin orders are calculated on filling 2
state      atoms  volume (Å³ an atom)  space group  E (eV)        gap (eV)  moments (μB)
filling 1  19     13.83                P1           -36213.46214  2.541     Yb +0.98
filling 2  19     13.831               P1           -36213.46214  2.541     Yb +0.98

The primitive cell to which the supercells and wavevectors below refer, and its spins, polymorph F1
a =   5.1303  -0.0047   0.0087  (Å; length 5.130)
b =  -1.3809   6.9055  -0.0036  (Å; length 7.042)
c =  -2.2595  -0.4611   7.4151  (Å; length 7.765)
element  fractional position   moment (μB)
Yb       0.5468 0.3786 0.0553  +0.98

Collinear spin orders in r²SCAN+U, polymorph F1, with the occupation matrices held (which in tests changed such energies by up to about a third): the lowest 14 of 16, each against parallel spins in its own supercell (rows of the matrix on the primitive cell)
supercell    spins  above parallel (meV a primitive cell)  gap (eV)
100/040/001  uuud   0.000                                  2.55
100/030/001  uud    0.000                                  2.57
100/010/004  uuud   0.000                                  2.57
100/020/001  ud     0.000                                  2.56
100/012/004  uudd   0.000                                  2.56
100/010/002  ud     0.000                                  2.58
100/021/002  udud   0.000                                  2.55
101/010/002  ud     0.001                                  2.58
200/010/001  ud     0.001                                  2.58
101/011/002  ud     0.001                                  2.58
101/021/002  uudd   0.001                                  2.56
120/040/001  uudd   0.001                                  2.56
100/011/002  ud     0.001                                  2.56
102/010/004  uudd   0.001                                  2.58

The order that is called the lowest from here on, polymorph F1
uu in 100/010/002

Heisenberg fit, E = −Σ J s·s′ over pairs of unit spins within 8.21 Å, polymorph F1: 16 orders, rms energy 0.001 meV, rms miss of an order that is left out 0.000 meV
pair   distance (Å)  pairs a cell  J (meV)  error (meV)
Yb–Yb  5.13–5.13     1             0.000    0.000
Yb–Yb  7.04–7.04     1             0.000    0.000
Yb–Yb  7.77–7.77     1             0.000    0.000
Yb–Yb  7.85–7.85     1             0.000    0.000
Yb–Yb  7.97–7.97     1             0.000    0.000

Our DFT code, HSE06, polymorph F1, the lowest order, run in supercell 100/010/002
Crystal: 38 atoms, lattice volume = 525.565 Å³
Magnetization: 2.0000 μB (158.0000 up, 156.0000 down)
Absolute magnetization: 2.0592 μB (∫|ρ↑−ρ↓|, with the PAW one-centre terms)
E sigma→0 (E₀):  -72313.336748 eV

Our DFT code, HSE06, polymorph F1, a rival (ud in 100/010/002), run in supercell 100/010/002
Crystal: 38 atoms, lattice volume = 525.565 Å³
Magnetization: 2.0000 μB (158.0000 up, 156.0000 down)
Absolute magnetization: 2.0593 μB (∫|ρ↑−ρ↓|, with the PAW one-centre terms)
E sigma→0 (E₀):  -72313.336753 eV

That rival above the lowest order, polymorph F1. It is the closest among the orders that fit one supercell with the lowest, kept their moments before the hybrid and differ from it in the fitted pairs' alignments. The hybrid's difference is rounded to a hundredth of a meV
functional  meV a primitive cell
r²SCAN+U    0.000
HSE06       -0.000
other orders that lie below that rival in r²SCAN+U and weren't run in HSE06: 5, the nearest within 0.000 meV of the lowest
in the hybrid's run of the rival, some moments turned over or changed size, so its difference can't be relied on to rank these two orders

No Monte Carlo for polymorph F1, as the fit doesn't determine the couplings: the orders' rms energy is under a tenth of a meV
range of the orders' energies, a spin, over k_B (K): 0.0146

The lowest order after its own relaxation in r²SCAN+U+D4, polymorph F1. A supercell has its own k-mesh, so this energy doesn't compare with the primitive cell's
state         atoms  volume (Å³ an atom)  space group  E (eV)        gap (eV)  moments (μB)
lowest order  38     13.831               P1           -72426.92371  2.541     Yb +0.98,+0.98



Our DFT code, the run with spin–orbit coupling, polymorph F1. Fully relativistic potentials give this energy a zero of its own.
  R²SCAN+U gives a shell that isn't half full too little orbital moment, in an f shell by several times, so its orbital and total
  moments here are unreliable
Magnetization: |M| = 1.8322 μB,  M = (+1.8322, +0.0012, -0.0018) μB
E sigma→0 (E₀):  -72360.540963 eV
--- Hubbard shell moments (per corrected site; Tr N in electrons; μ in μ_B) ---
  shell 0 (Yb): Tr N=12.9876  μ_S=(+0.8876, +0.0005, -0.0008)  μ_L=(+0.5942, -0.0137, -0.0033)  μ=(+1.4818, -0.0132, -0.0041)
  shell 1 (Yb): Tr N=12.9876  μ_S=(+0.8876, +0.0005, -0.0008)  μ_L=(+0.5942, -0.0137, -0.0033)  μ=(+1.4818, -0.0132, -0.0041)

Our DFT code, high-frequency dielectric tensor by linear response in HSE06, polymorph F1, and the hybrid's share of exact exchange
  2.817    0.146   -0.070
  0.146    3.123    0.192
 -0.070    0.192    3.161
3 / trace = 3 / 9.101 = 0.33

On the structure relaxed in r2SCAN+EpsX+D4, polymorph F1 (38 atoms, P1, 13.623 Å³ an atom). The gaps are between the points of a coarse k-mesh, and so are upper limits
method and order              E (eV)        gap (eV)  net moment (μB)  moments (μB)
r2SCAN+EpsX+D4, lowest order  -72390.00659  5.488     2.0              Yb +1.00,+1.00
HSE06+D4, lowest order        -72318.75173  3.815     2.0              Yb +0.99,+0.99

The lowest order's own cell after that relaxation, and its moments over 0.3 μB, polymorph F1
a =   5.1033  -0.0106   0.0215  (Å; length 5.103)
b =  -1.3815   6.8680  -0.0326  (Å; length 7.006)
c =   0.6463  -0.9774  14.7821  (Å; length 14.829)
element  fractional position   moment (μB)
Yb       0.5182 0.3776 0.0267  +0.99
Yb       0.0182 0.3776 0.5267  +0.99

Starting structure, polymorph F2 (state F2-1), from a relaxation in r²SCAN+rVV10 that didn't meet its tolerances
atoms  volume (Å³ an atom)
19     13.098

Our DFT code, linear response in r²SCAN+U, polymorph F2, in a first state, with U in = Yb 4.0 eV, cell repeated 2×1×1
Crystal: 38 atoms, lattice volume = 497.741 Å³
Yb (atom 18 and its equivalents): n₀ = 12.9918, χ₀ = -0.0189 eV⁻¹, χ = -0.0186 eV⁻¹, U = 0.801 eV

Mean energy of the shell's filled levels (eV), polymorph F2, and the U at which r²SCAN+U meets HSE06: U in + (HSE06 − at U in) / (at U in + 1 − at U in)
element  measured from                      HSE06   at U in  at U in + 1  U (eV)
Yb       the mean of the filled O p levels  -0.749  -0.807   -1.403       3.9

Our DFT code, linear response in r²SCAN+U, polymorph F2, in the lowest state of the search below, with U in = Yb 3.9 eV, cell repeated 2×1×1
Crystal: 38 atoms, lattice volume = 497.741 Å³
Yb (atom 18 and its equivalents): n₀ = 12.9925, χ₀ = -0.0195 eV⁻¹, χ = -0.0192 eV⁻¹, U = 0.864 eV

Mean energy of the shell's filled levels (eV), polymorph F2, and the U at which r²SCAN+U meets HSE06: U in + (HSE06 − at U in) / (at U in + 1 − at U in)
element  measured from                      HSE06   at U in  at U in + 1  U (eV)
Yb       the mean of the filled O p levels  -0.749  -0.741   -1.347       3.91

U by element, polymorph F2. The U used comes from the state before the last search, as the mean over that element's sites, and the last column is how far it moves when recalculated in that search's lowest state
element  U used (eV)  from              change (eV)
Yb       3.9          matched to HSE06  0.01

Occupation-matrix control in r²SCAN+U, polymorph F2, Yb with 13 electrons: 11 of 11 starts converged (its two orbital bases give 11 distinct high-spin fillings), and the lowest 10 are listed.
  
start                                                                                     above lowest (eV an ion)  gap (eV)  moments (μB)
↑ x3 y3 z3 x(y2-z2) y(z2-x2) z(x2-y2) xyz, ↓ x3 z3 x(y2-z2) y(z2-x2) z(x2-y2) xyz         0.0000                    2.19      Yb +0.98
↑ z3 xz2 yz2 z(x2-y2) xyz x(x2-3y2) y(3x2-y2), ↓ z3 xz2 yz2 z(x2-y2) xyz x(x2-3y2)        0.0000                    2.19      Yb +0.98
↑ z3 xz2 yz2 z(x2-y2) xyz x(x2-3y2) y(3x2-y2), ↓ z3 xz2 yz2 z(x2-y2) xyz y(3x2-y2)        0.0000                    2.19      Yb +0.98
↑ z3 xz2 yz2 z(x2-y2) xyz x(x2-3y2) y(3x2-y2), ↓ z3 xz2 z(x2-y2) xyz x(x2-3y2) y(3x2-y2)  0.0000                    2.19      Yb +0.98
↑ x3 y3 z3 x(y2-z2) y(z2-x2) z(x2-y2) xyz, ↓ x3 y3 x(y2-z2) y(z2-x2) z(x2-y2) xyz         0.0000                    2.19      Yb +0.98
↑ x3 y3 z3 x(y2-z2) y(z2-x2) z(x2-y2) xyz, ↓ x3 y3 z3 x(y2-z2) y(z2-x2) xyz               0.0000                    2.19      Yb +0.98
↑ x3 y3 z3 x(y2-z2) y(z2-x2) z(x2-y2) xyz, ↓ x3 y3 z3 x(y2-z2) z(x2-y2) xyz               0.0764                    2.13      Yb +0.99
↑ z3 xz2 yz2 z(x2-y2) xyz x(x2-3y2) y(3x2-y2), ↓ z3 yz2 z(x2-y2) xyz x(x2-3y2) y(3x2-y2)  0.0824                    2.11      Yb +0.99
↑ x3 y3 z3 x(y2-z2) y(z2-x2) z(x2-y2) xyz, ↓ x3 y3 z3 y(z2-x2) z(x2-y2) xyz               0.0830                    2.11      Yb +0.99
↑ x3 y3 z3 x(y2-z2) y(z2-x2) z(x2-y2) xyz, ↓ x3 y3 z3 x(y2-z2) y(z2-x2) z(x2-y2)          0.0973                    2.08      Yb +0.99

The routes to the ground state at that U, polymorph F2. Each is named for its start, which the run is free to leave. The fillings tried have the nominal charge's count of electrons, or one within an electron of it. Where none of them beat the state that the search began with, an element's lowest filling is that state's
route                          E (eV)         gap (eV)  moments (μB)
lowest of all                  -36212.08532   2.19      Yb +0.98
each element's lowest filling  -36212.08532   2.188     Yb +0.98
Our code's search              -36212.08532   2.19      Yb +0.98
U-ramping                      not converged            none

Unlike fillings after relaxation of the cell and atoms in r²SCAN+U+D4, polymorph F2. The spin orders are calculated on filling 1
state      atoms  volume (Å³ an atom)  space group  E (eV)        gap (eV)  moments (μB)
filling 1  19     13.235               P1           -36213.45551  2.213     Yb +0.98
filling 2  19     13.235               P1           -36213.45551  2.213     Yb +0.98

The primitive cell to which the supercells and wavevectors below refer, and its spins, polymorph F2
a =   4.7076  -0.0002   0.0022  (Å; length 4.708)
b =  -1.5343   6.7256   0.0214  (Å; length 6.898)
c =  -2.0845  -1.1214   7.9377  (Å; length 8.283)
element  fractional position   moment (μB)
Yb       0.6882 0.3210 0.1113  +0.98

Collinear spin orders in r²SCAN+U, polymorph F2, with the occupation matrices held (which in tests changed such energies by up to about a third): the lowest 14 of 14, each against parallel spins in its own supercell (rows of the matrix on the primitive cell)
supercell    spins  above parallel (meV a primitive cell)  gap (eV)
100/020/001  ud     -0.011                                 2.23
100/012/004  uudd   -0.011                                 2.23
100/011/002  ud     -0.010                                 2.23
100/030/001  uud    -0.008                                 2.22
100/021/002  udud   -0.006                                 2.22
101/011/002  ud     -0.002                                 2.23
110/020/001  ud     -0.001                                 2.22
102/012/004  uudd   -0.001                                 2.23
100/010/002  ud     -0.000                                 2.21
120/040/001  uudd   0.004                                  2.22
101/021/002  uudd   0.004                                  2.22
101/010/002  ud     0.009                                  2.21
102/010/004  uudd   0.010                                  2.22
200/010/001  ud     0.010                                  2.21

The order that is called the lowest from here on, polymorph F2
uu in 100/010/002
It lies 0.011 meV a primitive cell above ud in 100/020/001, and is taken because a near-tie goes to the earlier supercell in a fixed list, and to parallel spins.

Heisenberg fit, E = −Σ J s·s′ over pairs of unit spins within 9.03 Å, polymorph F2: 14 orders, rms energy 0.007 meV, rms miss of an order that is left out 0.001 meV
pair   distance (Å)  pairs a cell  J (meV)  error (meV)
Yb–Yb  4.71–4.71     1             0.005    0.000
Yb–Yb  6.90–6.90     1             -0.005   0.000
Yb–Yb  7.44–7.44     1             0.000    0.000
Yb–Yb  8.28–8.28     1             -0.000   0.000
Yb–Yb  8.44–8.44     1             0.000    0.000

Our DFT code, HSE06, polymorph F2, the lowest order, run in supercell 100/010/002
Crystal: 38 atoms, lattice volume = 502.929 Å³
Magnetization: 2.0000 μB (158.0000 up, 156.0000 down)
Absolute magnetization: 2.0580 μB (∫|ρ↑−ρ↓|, with the PAW one-centre terms)
E sigma→0 (E₀):  -72313.132551 eV

Our DFT code, HSE06, polymorph F2, a rival (ud in 100/010/002), run in supercell 100/010/002
Crystal: 38 atoms, lattice volume = 502.929 Å³
Magnetization: 0.0000 μB (157.0000 up, 157.0000 down)
Absolute magnetization: 2.0581 μB (∫|ρ↑−ρ↓|, with the PAW one-centre terms)
E sigma→0 (E₀):  -72313.132551 eV

That rival above the lowest order, polymorph F2. It is the closest among the orders that fit one supercell with the lowest, kept their moments before the hybrid and differ from it in the fitted pairs' alignments. The hybrid's difference is rounded to a hundredth of a meV
functional  meV a primitive cell
r²SCAN+U    -0.000
HSE06       0.000
other orders that lie below that rival in r²SCAN+U and weren't run in HSE06: 8, the nearest within 0.001 meV of the lowest

No Monte Carlo for polymorph F2, as the fit doesn't determine the couplings: the orders' rms energy is under a tenth of a meV
range of the orders' energies, a spin, over k_B (K): 0.249

The lowest order after its own relaxation in r²SCAN+U+D4, polymorph F2. A supercell has its own k-mesh, so this energy doesn't compare with the primitive cell's
state         atoms  volume (Å³ an atom)  space group  E (eV)        gap (eV)  moments (μB)
lowest order  38     13.235               P1           -72426.91104  2.224     Yb +0.98,+0.98



Our DFT code, the run with spin–orbit coupling, polymorph F2. Fully relativistic potentials give this energy a zero of its own.
  R²SCAN+U gives a shell that isn't half full too little orbital moment, in an f shell by several times, so its orbital and total
  moments here are unreliable
Magnetization: |M| = 1.8358 μB,  M = (+1.8358, +0.0021, -0.0005) μB
E sigma→0 (E₀):  -72360.408154 eV
--- Hubbard shell moments (per corrected site; Tr N in electrons; μ in μ_B) ---
  shell 0 (Yb): Tr N=12.9908  μ_S=(+0.8856, +0.0007, +0.0000)  μ_L=(+0.6150, +0.0010, -0.0005)  μ=(+1.5006, +0.0017, -0.0005)
  shell 1 (Yb): Tr N=12.9908  μ_S=(+0.8856, +0.0007, +0.0000)  μ_L=(+0.6150, +0.0010, -0.0005)  μ=(+1.5006, +0.0017, -0.0005)

Our DFT code, high-frequency dielectric tensor by linear response in HSE06, polymorph F2, and the hybrid's share of exact exchange
  3.394   -0.006    0.015
 -0.006    3.060    0.016
  0.015    0.016    3.060
3 / trace = 3 / 9.514 = 0.315
Our DFT code warned that the k-mesh looks too coarse for this response.

On the structure relaxed in r2SCAN+EpsX+D4, polymorph F2 (38 atoms, P1, 13.065 Å³ an atom). The gaps are between the points of a coarse k-mesh, and so are upper limits
method and order              E (eV)        gap (eV)  net moment (μB)  moments (μB)
r2SCAN+EpsX+D4, lowest order  -72391.77352  5.421     2.0              Yb +0.99,+0.99
HSE06+D4, lowest order        -72318.85346  3.857     2.0              Yb +0.98,+0.98

The lowest order's own cell after that relaxation, and its moments over 0.3 μB, polymorph F2
a =   4.6748   0.0018  -0.0041  (Å; length 4.675)
b =  -1.5209   6.6809   0.0204  (Å; length 6.852)
c =   0.5126  -2.2352  15.8875  (Å; length 16.052)
element  fractional position   moment (μB)
Yb       0.6299 0.3200 0.0548  +0.99
Yb       0.1299 0.3200 0.5548  +0.99

Starting structure, polymorph S10, from a relaxation in r²SCAN+rVV10 that didn't meet its tolerances
atoms  volume (Å³ an atom)
38     13.841

Our DFT code, linear response in r²SCAN+U, polymorph S10, in a first state, with U in = Yb 4.0 eV, cell repeated 2×1×1
Crystal: 76 atoms, lattice volume = 1051.927 Å³
Yb (atom 36 and its equivalents): n₀ = 12.9916, χ₀ = -0.0183 eV⁻¹, χ = -0.0180 eV⁻¹, U = 0.888 eV
Yb (atom 37 and its equivalents): n₀ = 12.9914, χ₀ = -0.0203 eV⁻¹, χ = -0.0199 eV⁻¹, U = 1.005 eV

Mean energy of the shell's filled levels (eV), polymorph S10, and the U at which r²SCAN+U meets HSE06: U in + (HSE06 − at U in) / (at U in + 1 − at U in)
element  measured from                      HSE06   at U in  at U in + 1  U (eV)
Yb       the mean of the filled O p levels  -0.626  -0.682   -1.256       3.9

Our DFT code, linear response in r²SCAN+U, polymorph S10, in the lowest state of the search below, with U in = Yb 3.9 eV, cell repeated 2×1×1
Crystal: 76 atoms, lattice volume = 1051.927 Å³
Yb (atom 36 and its equivalents): n₀ = 12.9922, χ₀ = -0.0190 eV⁻¹, χ = -0.0186 eV⁻¹, U = 0.944 eV
Yb (atom 37 and its equivalents): n₀ = 12.9922, χ₀ = -0.0211 eV⁻¹, χ = -0.0206 eV⁻¹, U = 1.101 eV

Mean energy of the shell's filled levels (eV), polymorph S10, and the U at which r²SCAN+U meets HSE06: U in + (HSE06 − at U in) / (at U in + 1 − at U in)
element  measured from                      HSE06   at U in  at U in + 1  U (eV)
Yb       the mean of the filled O p levels  -0.626  -0.623   -1.201       3.9

U by element, polymorph S10. The U used comes from the state before the last search, as the mean over that element's sites, and the last column is how far it moves when recalculated in that search's lowest state
element  U used (eV)  from              change (eV)
Yb       3.9          matched to HSE06  0.0

Occupation-matrix control in r²SCAN+U, polymorph S10, Yb with 13 electrons: 11 of 11 starts converged, and the lowest 11 end within 1 meV an ion of each other.
  
above lowest (eV an ion)  gap (eV)  moments (μB)
0.0000                    1.97      Yb +0.98,+0.98

Our DFT code, U-ramping in r²SCAN+U, polymorph S10 (some columns)
ramp step   1: up U = 0.0000 eV  F+E_penalty+E_count = -72424.45877874 eV  (n_scf = 77, accepted)
ramp step   2: up U = 0.2500 eV  F+E_penalty+E_count = -72424.42845471 eV  (n_scf = 28, accepted)
ramp step   3: up U = 0.5000 eV  F+E_penalty+E_count = -72424.39945846 eV  (n_scf = 29, accepted)
ramp step   4: up U = 1.0000 eV  F+E_penalty+E_count = -72424.34521289 eV  (n_scf = 35, accepted)
ramp step   5: up U = 1.5000 eV  F+E_penalty+E_count = -72424.29557811 eV  (n_scf = 36, accepted)
ramp step   6: up U = 2.2500 eV  F+E_penalty+E_count = -72424.22868799 eV  (n_scf = 58, accepted)
ramp step   7: up U = 3.0000 eV  F+E_penalty+E_count = -72424.16934510 eV  (n_scf = 53, accepted)
ramp step   8: up U = 3.7500 eV  F+E_penalty+E_count = -72424.11597701 eV  (n_scf = 44, accepted)
ramp step   9: up U = 3.9000 eV  F+E_penalty+E_count = -72424.10590191 eV  (n_scf = 26, accepted)

The routes to the ground state at that U, polymorph S10. Each is named for its start, which the run is free to leave. The fillings tried have the nominal charge's count of electrons, or one within an electron of it. Where none of them beat the state that the search began with, an element's lowest filling is that state's
route                          E (eV)        gap (eV)  moments (μB)
lowest of all                  -72424.1059   1.97      Yb +0.98,+0.98
each element's lowest filling  -72424.10589  1.969     Yb +0.98,+0.98
Our code's search              -72424.1059   1.97      Yb +0.98,+0.98
U-ramping                      -72424.1059   1.97      Yb +0.98,+0.98

The state that goes on, after relaxation of the cell and atoms in r²SCAN+U+D4, polymorph S10
state      atoms  volume (Å³ an atom)  space group  E (eV)        gap (eV)  moments (μB)
filling 1  38     14.066               P1           -72426.71402  2.005     Yb +0.98,+0.98

The primitive cell to which the supercells and wavevectors below refer, and its spins, polymorph S10
a =   4.8616  -0.0491   0.0075  (Å; length 4.862)
b =  -0.7778  10.3526   0.0349  (Å; length 10.382)
c =  -1.0535  -2.7031  10.6169  (Å; length 11.006)
element  fractional position   moment (μB)
Yb       0.4271 0.5018 0.8980  +0.98
Yb       0.0369 0.9488 0.3827  +0.98

Collinear spin orders in r²SCAN+U, polymorph S10, with the occupation matrices held (which in tests changed such energies by up to about a third): the lowest 14 of 17, each against parallel spins in its own supercell (rows of the matrix on the primitive cell)
supercell    spins  above parallel (meV a primitive cell)  gap (eV)
101/011/002  uddu   -0.041                                 2.01
200/010/001  uudd   -0.040                                 2.01
101/011/002  uudd   -0.040                                 2.01
101/010/002  uudd   -0.039                                 2.01
110/020/001  uudd   -0.039                                 2.01
101/010/002  uddu   -0.039                                 2.01
110/020/001  uddu   -0.039                                 2.01
200/010/001  uddu   -0.039                                 2.01
100/010/002  uuud   0.001                                  2.00
100/010/001  ud     0.001                                  2.00
100/011/002  uddu   0.002                                  2.01
100/020/001  uudd   0.003                                  2.01
100/010/002  uddu   0.003                                  2.01
100/020/001  uddu   0.003                                  2.01

The order that is called the lowest from here on, polymorph S10
uu in 100/010/001
It lies 0.041 meV a primitive cell above uddu in 101/011/002, and is taken because a near-tie goes to the earlier supercell in a fixed list, and to parallel spins.

Heisenberg fit, E = −Σ J s·s′ over pairs of unit spins within 9.03 Å, polymorph S10: 17 orders, rms energy 0.027 meV, rms miss of an order that is left out 0.007 meV
pair   distance (Å)  pairs a cell  J (meV)         error (meV)
Yb–Yb  4.86–4.86     2             -0.010          0.001
Yb–Yb  6.48–6.48     1             0.001           0.001
Yb–Yb  6.73–6.73     1             not determined
Yb–Yb  7.04–7.04     1             not determined
Yb–Yb  8.04–8.04     1             not determined
Yb–Yb  8.32–8.32     1             not determined
Yb–Yb  8.69–8.69     1             not determined
Yb–Yb  8.91–8.91     1             not determined

Our DFT code, HSE06, polymorph S10, the lowest order, run in supercell 101/010/002
Crystal: 76 atoms, lattice volume = 1069.008 Å³
Magnetization: 4.0000 μB (316.0000 up, 312.0000 down)
Absolute magnetization: 4.1166 μB (∫|ρ↑−ρ↓|, with the PAW one-centre terms)
E sigma→0 (E₀):  -144626.363066 eV

Our DFT code, HSE06, polymorph S10, a rival (uudd in 101/010/002), run in supercell 101/010/002
Crystal: 76 atoms, lattice volume = 1069.008 Å³
Magnetization: 0.0000 μB (314.0000 up, 314.0000 down)
Absolute magnetization: 4.1136 μB (∫|ρ↑−ρ↓|, with the PAW one-centre terms)
E sigma→0 (E₀):  -144626.363119 eV

That rival above the lowest order, polymorph S10. It is the closest among the orders that fit one supercell with the lowest, kept their moments before the hybrid and differ from it in the fitted pairs' alignments. The hybrid's difference is rounded to a hundredth of a meV
functional  meV a primitive cell
r²SCAN+U    -0.039
HSE06       -0.030
other orders that lie below that rival in r²SCAN+U and weren't run in HSE06: 3, the nearest within 0.040 meV of the lowest

No Monte Carlo for polymorph S10, as the fit doesn't determine the couplings: the orders' rms energy is under a tenth of a meV
range of the orders' energies, a spin, over k_B (K): 0.278

The lowest order after its own relaxation in r²SCAN+U+D4, polymorph S10
state         atoms  volume (Å³ an atom)  space group  E (eV)        gap (eV)  moments (μB)
lowest order  38     14.066               P1           -72426.71403  2.005     Yb +0.98,+0.98



Our DFT code, the run with spin–orbit coupling, polymorph S10. Fully relativistic potentials give this energy a zero of its own.
  R²SCAN+U gives a shell that isn't half full too little orbital moment, in an f shell by several times, so its orbital and total
  moments here are unreliable
Magnetization: |M| = 1.8378 μB,  M = (+1.8378, +0.0003, -0.0002) μB
E sigma→0 (E₀):  -72360.368905 eV
--- Hubbard shell moments (per corrected site; Tr N in electrons; μ in μ_B) ---
  shell 0 (Yb): Tr N=12.9909  μ_S=(+0.8885, +0.0008, +0.0001)  μ_L=(+0.6353, +0.0050, -0.0018)  μ=(+1.5238, +0.0058, -0.0017)
  shell 1 (Yb): Tr N=12.9896  μ_S=(+0.8869, -0.0004, -0.0002)  μ_L=(+0.6139, +0.0031, +0.0067)  μ=(+1.5008, +0.0027, +0.0064)

Our DFT code, high-frequency dielectric tensor by linear response in HSE06, polymorph S10, and the hybrid's share of exact exchange
  3.409   -0.062    0.025
 -0.062    2.818   -0.028
  0.025   -0.028    2.955
3 / trace = 3 / 9.183 = 0.327
Our DFT code warned that the k-mesh looks too coarse for this response.

On the structure relaxed in r2SCAN+EpsX+D4, polymorph S10 (38 atoms, P1, 13.782 Å³ an atom). The gaps are between the points of a coarse k-mesh, and so are upper limits
method and order              E (eV)        gap (eV)  net moment (μB)  moments (μB)
r2SCAN+EpsX+D4, lowest order  -72390.25759  5.089     2.0              Yb +1.00,+0.99
HSE06+D4, lowest order        -72318.53472  3.4       2.0              Yb +0.99,+0.99

The lowest order's own cell after that relaxation, and its moments over 0.3 μB, polymorph S10
a =   4.8324  -0.0532   0.0124  (Å; length 4.833)
b =  -0.7824  10.2773   0.0248  (Å; length 10.307)
c =  -1.0340  -2.6916  10.5447  (Å; length 10.932)
element  fractional position   moment (μB)
Yb       0.4294 0.5028 0.8975  +0.99
Yb       0.0400 0.9489 0.3848  +0.99

Starting structure, polymorph S11, from a relaxation in r²SCAN+rVV10 that didn't meet its tolerances
atoms  volume (Å³ an atom)
38     13.814

Our DFT code, linear response in r²SCAN+U, polymorph S11, in a first state, with U in = Yb 4.0 eV, cell repeated 2×1×1
Crystal: 76 atoms, lattice volume = 1049.854 Å³
The response gave no U.

Mean energy of the shell's filled levels (eV), polymorph S11, and the U at which r²SCAN+U meets HSE06: U in + (HSE06 − at U in) / (at U in + 1 − at U in)
element  measured from                      HSE06   at U in  at U in + 1  U (eV)
Yb       the mean of the filled O p levels  -0.779  -0.841   -1.423       3.89

Our DFT code, linear response in r²SCAN+U, polymorph S11, in the lowest state of the search below, with U in = Yb 3.89 eV, cell repeated 2×1×1
Crystal: 76 atoms, lattice volume = 1049.854 Å³
Yb (atom 36 and its equivalents): n₀ = 12.9929, χ₀ = -0.0200 eV⁻¹, χ = -0.0196 eV⁻¹, U = 1.037 eV
Yb (atom 37 and its equivalents): n₀ = 12.9844, χ₀ = -0.0141 eV⁻¹, χ = -0.0140 eV⁻¹, U = 0.496 eV

Mean energy of the shell's filled levels (eV), polymorph S11, and the U at which r²SCAN+U meets HSE06: U in + (HSE06 − at U in) / (at U in + 1 − at U in)
element  measured from                      HSE06   at U in  at U in + 1  U (eV)
Yb       the mean of the filled O p levels  -0.779  -0.775   -1.362       3.9

U by element, polymorph S11. The U used comes from the state before the last search, as the mean over that element's sites, and the last column is how far it moves when recalculated in that search's lowest state
element  U used (eV)  from              change (eV)
Yb       3.89         matched to HSE06  0.01

Occupation-matrix control in r²SCAN+U, polymorph S11, Yb with 13 electrons: 11 of 11 starts converged (its two orbital bases give 11 distinct high-spin fillings), and the lowest 10 are listed.
  
start                                                                                     above lowest (eV an ion)  gap (eV)  moments (μB)
↑ x3 y3 z3 x(y2-z2) y(z2-x2) z(x2-y2) xyz, ↓ y3 z3 x(y2-z2) y(z2-x2) z(x2-y2) xyz         0.0000                    2.00      Yb +0.98,+0.98
↑ x3 y3 z3 x(y2-z2) y(z2-x2) z(x2-y2) xyz, ↓ x3 y3 z3 x(y2-z2) y(z2-x2) xyz               0.0000                    2.00      Yb +0.98,+0.98
↑ x3 y3 z3 x(y2-z2) y(z2-x2) z(x2-y2) xyz, ↓ x3 z3 x(y2-z2) y(z2-x2) z(x2-y2) xyz         0.0000                    2.00      Yb +0.98,+0.98
↑ z3 xz2 yz2 z(x2-y2) xyz x(x2-3y2) y(3x2-y2), ↓ z3 xz2 yz2 z(x2-y2) xyz x(x2-3y2)        0.0000                    2.00      Yb +0.98,+0.98
↑ z3 xz2 yz2 z(x2-y2) xyz x(x2-3y2) y(3x2-y2), ↓ z3 xz2 yz2 z(x2-y2) xyz y(3x2-y2)        0.0000                    2.00      Yb +0.98,+0.98
↑ x3 y3 z3 x(y2-z2) y(z2-x2) z(x2-y2) xyz, ↓ x3 y3 z3 x(y2-z2) y(z2-x2) z(x2-y2)          0.0026                    2.00      Yb +0.98,+0.99
↑ x3 y3 z3 x(y2-z2) y(z2-x2) z(x2-y2) xyz, ↓ x3 y3 z3 y(z2-x2) z(x2-y2) xyz               0.0452                    1.95      Yb +0.99,+0.99
↑ z3 xz2 yz2 z(x2-y2) xyz x(x2-3y2) y(3x2-y2), ↓ z3 yz2 z(x2-y2) xyz x(x2-3y2) y(3x2-y2)  0.0454                    1.95      Yb +0.99,+0.99
↑ z3 xz2 yz2 z(x2-y2) xyz x(x2-3y2) y(3x2-y2), ↓ z3 xz2 z(x2-y2) xyz x(x2-3y2) y(3x2-y2)  0.0485                    1.92      Yb +0.99,+0.99
↑ x3 y3 z3 x(y2-z2) y(z2-x2) z(x2-y2) xyz, ↓ x3 y3 z3 x(y2-z2) z(x2-y2) xyz               0.0498                    1.92      Yb +0.99,+0.99

The routes to the ground state at that U, polymorph S11. Each is named for its start, which the run is free to leave. The fillings tried have the nominal charge's count of electrons, or one within an electron of it. Where none of them beat the state that the search began with, an element's lowest filling is that state's
route                          E (eV)         gap (eV)  moments (μB)
lowest of all                  -72424.18816   2.004     Yb +0.98,+0.98
each element's lowest filling  -72424.18815   2.002     Yb +0.98,+0.98
Our code's search              -72424.18816   2.003     Yb +0.98,+0.98
U-ramping                      not converged            none

Unlike fillings after relaxation of the cell and atoms in r²SCAN+U+D4, polymorph S11. The spin orders are calculated on filling 2
state      atoms  volume (Å³ an atom)  space group  E (eV)        gap (eV)  moments (μB)
filling 1  38     13.949               P1           -72426.79026  2.004     Yb +0.98,+0.98
filling 2  38     13.948               P1           -72426.7903   2.002     Yb +0.98,+0.98

The primitive cell to which the supercells and wavevectors below refer, and its spins, polymorph S11
a =   4.8865  -0.0174   0.0018  (Å; length 4.887)
b =   1.4963  10.1560   0.0105  (Å; length 10.266)
c =   0.6086   3.0589  10.6776  (Å; length 11.124)
element  fractional position   moment (μB)
Yb       0.5936 0.8698 0.5265  +0.98
Yb       0.5229 0.3859 0.0416  +0.98

Collinear spin orders in r²SCAN+U, polymorph S11, with the occupation matrices held (which in tests changed such energies by up to about a third): the lowest 14 of 17, each against parallel spins in its own supercell (rows of the matrix on the primitive cell)
supercell    spins  above parallel (meV a primitive cell)  gap (eV)
110/020/001  uudd   -0.032                                 1.98
101/010/002  uddu   -0.032                                 1.98
200/010/001  uddu   -0.031                                 1.98
101/011/002  uddu   -0.031                                 1.98
110/020/001  uddu   -0.030                                 1.98
101/011/002  uudd   -0.030                                 1.98
200/010/001  uudd   -0.030                                 1.98
101/010/002  uudd   -0.029                                 1.98
100/010/001  ud     -0.002                                 1.96
100/011/002  uudd   -0.002                                 1.96
100/020/001  uudd   -0.002                                 1.98
100/010/002  uuud   -0.001                                 1.96
100/010/002  uddu   -0.001                                 1.96
100/011/002  uddu   0.000                                  1.96

The order that is called the lowest from here on, polymorph S11
uu in 100/010/001
It lies 0.032 meV a primitive cell above uudd in 110/020/001, and is taken because a near-tie goes to the earlier supercell in a fixed list, and to parallel spins.

Heisenberg fit, E = −Σ J s·s′ over pairs of unit spins within 9.07 Å, polymorph S11: 17 orders, rms energy 0.021 meV, rms miss of an order that is left out 0.005 meV
pair   distance (Å)  pairs a cell  J (meV)         error (meV)
Yb–Yb  4.89–4.89     2             -0.007          0.001
Yb–Yb  6.40–6.40     1             not determined
Yb–Yb  6.47–6.47     1             not determined
Yb–Yb  7.65–7.65     1             not determined
Yb–Yb  7.98–7.98     1             not determined
Yb–Yb  8.12–8.12     1             not determined
Yb–Yb  8.34–8.34     1             not determined
Yb–Yb  8.55–8.55     1             not determined
Yb–Yb  8.80–8.80     1             not determined
Yb–Yb  8.96–8.97     1             not determined

Our DFT code, HSE06, polymorph S11, the lowest order, run in supercell 100/010/001
Crystal: 38 atoms, lattice volume = 530.015 Å³
Magnetization: 2.0000 μB (158.0000 up, 156.0000 down)
Absolute magnetization: 2.0573 μB (∫|ρ↑−ρ↓|, with the PAW one-centre terms)
E sigma→0 (E₀):  -72313.169644 eV

Our DFT code, HSE06, polymorph S11, a rival (ud in 100/010/001), run in supercell 100/010/001
Crystal: 38 atoms, lattice volume = 530.015 Å³
Magnetization: 0.0000 μB (157.0000 up, 157.0000 down)
Absolute magnetization: 2.0569 μB (∫|ρ↑−ρ↓|, with the PAW one-centre terms)
E sigma→0 (E₀):  -72313.169646 eV

That rival above the lowest order, polymorph S11. It is the closest among the orders that fit one supercell with the lowest, kept their moments before the hybrid and differ from it in the fitted pairs' alignments. The hybrid's difference is rounded to a hundredth of a meV
functional  meV a primitive cell
r²SCAN+U    -0.002
HSE06       -0.000
other orders that lie below that rival in r²SCAN+U and weren't run in HSE06: 8, the nearest within 0.029 meV of the lowest

No Monte Carlo for polymorph S11, as the fit doesn't determine the couplings: the orders' rms energy is under a tenth of a meV
range of the orders' energies, a spin, over k_B (K): 0.221

The lowest order after its own relaxation in r²SCAN+U+D4, polymorph S11
state         atoms  volume (Å³ an atom)  space group  E (eV)       gap (eV)  moments (μB)
lowest order  38     13.948               P1           -72426.7903  2.002     Yb +0.98,+0.98



Our DFT code, the run with spin–orbit coupling, polymorph S11. Fully relativistic potentials give this energy a zero of its own.
  R²SCAN+U gives a shell that isn't half full too little orbital moment, in an f shell by several times, so its orbital and total
  moments here are unreliable
Magnetization: |M| = 1.8364 μB,  M = (+1.8364, +0.0005, +0.0006) μB
E sigma→0 (E₀):  -72360.427058 eV
--- Hubbard shell moments (per corrected site; Tr N in electrons; μ in μ_B) ---
  shell 0 (Yb): Tr N=12.9911  μ_S=(+0.8881, -0.0001, +0.0005)  μ_L=(+0.6353, -0.0029, -0.0054)  μ=(+1.5234, -0.0030, -0.0050)
  shell 1 (Yb): Tr N=12.9843  μ_S=(+0.8908, +0.0005, +0.0001)  μ_L=(+0.6182, +0.0053, +0.0008)  μ=(+1.5090, +0.0057, +0.0008)

Our DFT code, high-frequency dielectric tensor by linear response in HSE06, polymorph S11, and the hybrid's share of exact exchange
  3.249   -0.031   -0.033
 -0.031    2.937    0.011
 -0.033    0.011    3.027
3 / trace = 3 / 9.212 = 0.326
Our DFT code warned that the k-mesh looks too coarse for this response.

On the structure relaxed in r2SCAN+EpsX+D4, polymorph S11 (38 atoms, P1, 13.714 Å³ an atom). The gaps are between the points of a coarse k-mesh, and so are upper limits
method and order              E (eV)        gap (eV)  net moment (μB)  moments (μB)
r2SCAN+EpsX+D4, lowest order  -72390.38762  5.114     2.0              Yb +1.00,+0.99
HSE06+D4, lowest order        -72318.56744  3.461     2.0              Yb +0.99,+0.99

The lowest order's own cell after that relaxation, and its moments over 0.3 μB, polymorph S11
a =   4.8656  -0.0081  -0.0120  (Å; length 4.866)
b =   1.5092  10.0979  -0.0090  (Å; length 10.210)
c =   0.5817   3.0257  10.6012  (Å; length 11.040)
element  fractional position   moment (μB)
Yb       0.5919 0.8698 0.5251  +0.99
Yb       0.5278 0.3886 0.0391  +0.99

Starting structure, polymorph S15, as r²SCAN+rVV10 relaxed it
atoms  volume (Å³ an atom)
19     12.121

Our DFT code, linear response in r²SCAN+U, polymorph S15, in a first state, with U in = Yb 4.0 eV, cell repeated 2×1×1
Crystal: 38 atoms, lattice volume = 460.597 Å³
Yb (atom 18 and its equivalents): n₀ = 12.9976, χ₀ = -0.0253 eV⁻¹, χ = -0.0244 eV⁻¹, U = 1.482 eV

Mean energy of the shell's filled levels (eV), polymorph S15, and the U at which r²SCAN+U meets HSE06: U in + (HSE06 − at U in) / (at U in + 1 − at U in)
element  measured from                      HSE06   at U in  at U in + 1  U (eV)
Yb       the mean of the filled O p levels  -1.122  -1.123   -1.739       4.0

Our DFT code, linear response in r²SCAN+U, polymorph S15, in the lowest state of the search below, with U in = Yb 4.0 eV, cell repeated 2×1×1
Crystal: 38 atoms, lattice volume = 460.597 Å³
Yb (atom 18 and its equivalents): n₀ = 12.9976, χ₀ = -0.0253 eV⁻¹, χ = -0.0244 eV⁻¹, U = 1.482 eV

Mean energy of the shell's filled levels (eV), polymorph S15, and the U at which r²SCAN+U meets HSE06: U in + (HSE06 − at U in) / (at U in + 1 − at U in)
element  measured from                      HSE06   at U in  at U in + 1  U (eV)
Yb       the mean of the filled O p levels  -1.122  -1.114   -1.735       4.01

U by element, polymorph S15. The U used comes from the state before the last search, as the mean over that element's sites, and the last column is how far it moves when recalculated in that search's lowest state
element  U used (eV)  from              change (eV)
Yb       4.0          matched to HSE06  0.01

Occupation-matrix control in r²SCAN+U, polymorph S15, Yb with 13 electrons: 11 of 11 starts converged (its two orbital bases give 11 distinct high-spin fillings), and the lowest 10 are listed.
  
start                                                                                     above lowest (eV an ion)  gap (eV)  moments (μB)
↑ z3 xz2 yz2 z(x2-y2) xyz x(x2-3y2) y(3x2-y2), ↓ z3 xz2 yz2 z(x2-y2) xyz x(x2-3y2)        0.0000                    1.72      Yb +0.98
↑ x3 y3 z3 x(y2-z2) y(z2-x2) z(x2-y2) xyz, ↓ x3 y3 x(y2-z2) y(z2-x2) z(x2-y2) xyz         0.0000                    1.72      Yb +0.98
↑ z3 xz2 yz2 z(x2-y2) xyz x(x2-3y2) y(3x2-y2), ↓ z3 xz2 yz2 z(x2-y2) xyz y(3x2-y2)        0.0000                    1.72      Yb +0.98
↑ x3 y3 z3 x(y2-z2) y(z2-x2) z(x2-y2) xyz, ↓ x3 y3 z3 x(y2-z2) y(z2-x2) z(x2-y2)          0.0015                    1.71      Yb +0.98
↑ z3 xz2 yz2 z(x2-y2) xyz x(x2-3y2) y(3x2-y2), ↓ z3 xz2 z(x2-y2) xyz x(x2-3y2) y(3x2-y2)  0.0692                    1.65      Yb +0.99
↑ x3 y3 z3 x(y2-z2) y(z2-x2) z(x2-y2) xyz, ↓ x3 y3 z3 x(y2-z2) z(x2-y2) xyz               0.0696                    1.66      Yb +0.99
↑ z3 xz2 yz2 z(x2-y2) xyz x(x2-3y2) y(3x2-y2), ↓ z3 yz2 z(x2-y2) xyz x(x2-3y2) y(3x2-y2)  0.0705                    1.66      Yb +0.99
↑ x3 y3 z3 x(y2-z2) y(z2-x2) z(x2-y2) xyz, ↓ x3 y3 z3 y(z2-x2) z(x2-y2) xyz               0.0716                    1.65      Yb +0.99
↑ x3 y3 z3 x(y2-z2) y(z2-x2) z(x2-y2) xyz, ↓ x3 y3 z3 x(y2-z2) y(z2-x2) xyz               0.0905                    1.62      Yb +0.99
↑ x3 y3 z3 x(y2-z2) y(z2-x2) z(x2-y2) xyz, ↓ y3 z3 x(y2-z2) y(z2-x2) z(x2-y2) xyz         0.2225                    1.41      Yb +0.99

Our DFT code, U-ramping in r²SCAN+U, polymorph S15 (some columns)
ramp step   1: up U = 0.0000 eV  F+E_penalty+E_count = -36212.11259898 eV  (n_scf = 62, accepted)
ramp step   2: up U = 0.2500 eV  F+E_penalty+E_count = -36212.09565578 eV  (n_scf = 22, accepted)
ramp step   3: up U = 0.5000 eV  F+E_penalty+E_count = -36212.07940382 eV  (n_scf = 20, accepted)
ramp step   4: up U = 1.0000 eV  F+E_penalty+E_count = -36212.04890275 eV  (n_scf = 27, accepted)
ramp step   5: up U = 1.5000 eV  F+E_penalty+E_count = -36212.02095002 eV  (n_scf = 30, accepted)
ramp step   6: up U = 2.2500 eV  F+E_penalty+E_count = -36211.98338569 eV  (n_scf = 33, accepted)
ramp step   7: up U = 3.0000 eV  F+E_penalty+E_count = -36211.95035078 eV  (n_scf = 35, accepted)
ramp step   8: up U = 3.7500 eV  F+E_penalty+E_count = -36211.92099878 eV  (n_scf = 36, accepted)
ramp step   9: up U = 4.0000 eV  F+E_penalty+E_count = -36211.91189656 eV  (n_scf = 24, accepted)

The routes to the ground state at that U, polymorph S15. Each is named for its start, which the run is free to leave. The fillings tried have the nominal charge's count of electrons, or one within an electron of it. Where none of them beat the state that the search began with, an element's lowest filling is that state's
route                          E (eV)        gap (eV)  moments (μB)
lowest of all                  -36211.9119   1.716     Yb +0.98
each element's lowest filling  -36211.91189  1.712     Yb +0.98
Our code's search              -36211.91188  1.717     Yb +0.98
U-ramping                      -36211.9119   1.716     Yb +0.98

Unlike fillings after relaxation of the cell and atoms in r²SCAN+U+D4, polymorph S15. The spin orders are calculated on filling 2
state      atoms  volume (Å³ an atom)  space group  E (eV)        gap (eV)  moments (μB)
filling 1  19     12.186               P1           -36213.36575  1.71      Yb +0.98
filling 2  19     12.185               P1           -36213.36582  1.712     Yb +0.98

The primitive cell to which the supercells and wavevectors below refer, and its spins, polymorph S15
a =   5.1262  -0.0023  -0.0045  (Å; length 5.126)
b =   2.5174   6.5534  -0.0145  (Å; length 7.020)
c =   1.6445   0.1856   6.8885  (Å; length 7.084)
element  fractional position   moment (μB)
Yb       0.5786 0.1270 0.7525  +0.98

Collinear spin orders in r²SCAN+U, polymorph S15, with the occupation matrices held (which in tests changed such energies by up to about a third): the lowest 14 of 14, each against parallel spins in its own supercell (rows of the matrix on the primitive cell)
supercell    spins  above parallel (meV a primitive cell)  gap (eV)
101/011/002  ud     -0.014                                 1.74
100/011/002  ud     -0.012                                 1.73
101/021/002  uudd   -0.012                                 1.74
100/021/002  uudd   -0.010                                 1.73
101/010/002  ud     -0.010                                 1.73
102/012/004  uudd   -0.010                                 1.74
100/010/002  ud     -0.008                                 1.72
100/012/004  uudd   -0.008                                 1.72
110/020/001  ud     -0.006                                 1.74
102/010/004  uudd   -0.006                                 1.74
100/020/001  ud     -0.004                                 1.73
120/040/001  uudd   -0.004                                 1.73
100/030/001  uud    -0.003                                 1.72
200/010/001  ud     -0.002                                 1.73
